# Excerpts of the DFT runs: TaBi6SbF40

Calculated with VASP (r²SCAN+rVV10).

The nominal charges in TaBi6SbF40 are Ta +5, Bi +5, Sb +5 and F -1.

VASP, the last line of OSZICAR for every state that had DFT:
polymorph F1, state F1-1, 48 atoms: 1 F= -.64164768E+03 E0= -.64164768E+03  d E =-.218286E-36
    E0 / atoms = -641.64768 / 48 = -13.36766 eV
polymorph F1, state F1-SQS, 48 atoms: 1 F= -.64163652E+03 E0= -.64163652E+03  d E =-.324403E-35
    E0 / atoms = -641.63652 / 48 = -13.36743 eV
polymorph F1, state F1-3, 48 atoms: 1 F= -.64163610E+03 E0= -.64163610E+03  d E =-.883143E-42
    E0 / atoms = -641.63610 / 48 = -13.36742 eV
polymorph F1, state F1-6, 48 atoms: 1 F= -.64162968E+03 E0= -.64162968E+03  d E =-.130785E-31
    E0 / atoms = -641.62968 / 48 = -13.36729 eV
polymorph F1, state F1-9, 48 atoms: 1 F= -.64160431E+03 E0= -.64160431E+03  d E =-.111004E-10
    E0 / atoms = -641.60431 / 48 = -13.36676 eV
polymorph F2, state F2-1, 48 atoms: 1 F= -.64159444E+03 E0= -.64159444E+03  d E =-.246637-144
    E0 / atoms = -641.59444 / 48 = -13.36655 eV
polymorph F3, state F3-1, 48 atoms: 1 F= -.64156650E+03 E0= -.64156650E+03  d E =-.406845E-35
    E0 / atoms = -641.56650 / 48 = -13.36597 eV
polymorph F3, state F3-4, 48 atoms: 1 F= -.64156492E+03 E0= -.64156492E+03  d E =-.337727-155
    E0 / atoms = -641.56492 / 48 = -13.36594 eV
polymorph S45, state S45, 48 atoms: 1 F= -.64155846E+03 E0= -.64155846E+03  d E =-.767597E-45
    E0 / atoms = -641.55846 / 48 = -13.36580 eV
polymorph F2, state F2-6, 48 atoms: 1 F= -.64155504E+03 E0= -.64155504E+03  d E =-.147243E-49
    E0 / atoms = -641.55504 / 48 = -13.36573 eV
polymorph F3, state F3-9, 48 atoms: 1 F= -.64155239E+03 E0= -.64155239E+03  d E =-.640267E-11
    E0 / atoms = -641.55239 / 48 = -13.36567 eV
polymorph S45, state S53, 48 atoms: 1 F= -.64155131E+03 E0= -.64155131E+03  d E =-.647770E-38
    E0 / atoms = -641.55131 / 48 = -13.36565 eV
polymorph F2, state F2-8, 48 atoms: 1 F= -.64154001E+03 E0= -.64154001E+03  d E =-.419230-108
    E0 / atoms = -641.54001 / 48 = -13.36542 eV
polymorph S54, state S54, 48 atoms: 1 F= -.64151918E+03 E0= -.64151918E+03  d E =-.119591E-52
    E0 / atoms = -641.51918 / 48 = -13.36498 eV
polymorph S59, state S59, 48 atoms: 1 F= -.64150879E+03 E0= -.64150879E+03  d E =-.480266E-38
    E0 / atoms = -641.50879 / 48 = -13.36477 eV
polymorph S62, state S62, 48 atoms: 1 F= -.64149555E+03 E0= -.64149555E+03  d E =-.424704E-52
    E0 / atoms = -641.49555 / 48 = -13.36449 eV
polymorph S67, state S67, 48 atoms: 1 F= -.64148674E+03 E0= -.64148674E+03  d E =-.370539E-61
    E0 / atoms = -641.48674 / 48 = -13.36431 eV
polymorph S82, state S81, 48 atoms: 1 F= -.64135637E+03 E0= -.64135637E+03  d E =-.135682-117
    E0 / atoms = -641.35637 / 48 = -13.36159 eV
polymorph F2, state F2-20, 48 atoms: 1 F= -.64116950E+03 E0= -.64116950E+03  d E =-.911505E-78
    E0 / atoms = -641.16950 / 48 = -13.35770 eV
polymorph F3, state F3-20, 48 atoms: 1 F= -.64116810E+03 E0= -.64116810E+03  d E =-.160712-147
    E0 / atoms = -641.16810 / 48 = -13.35767 eV
polymorph S79, state S79, 48 atoms: 1 F= -.64104297E+03 E0= -.64104297E+03  d E =-.413157-127
    E0 / atoms = -641.04297 / 48 = -13.35506 eV
polymorph S100, state S100, 48 atoms: 1 F= -.64089690E+03 E0= -.64089690E+03  d E =-.551171-101
    E0 / atoms = -640.89690 / 48 = -13.35202 eV
polymorph S104, state S104, 48 atoms: 1 F= -.64088701E+03 E0= -.64088701E+03  d E =-.121311-174
    E0 / atoms = -640.88701 / 48 = -13.35181 eV
polymorph S100, state S107, 48 atoms: 1 F= -.64088379E+03 E0= -.64088379E+03  d E =-.111774-128
    E0 / atoms = -640.88379 / 48 = -13.35175 eV
polymorph S209, state S209, 48 atoms: 1 F= -.64083643E+03 E0= -.64083643E+03  d E =-.130544-138
    E0 / atoms = -640.83643 / 48 = -13.35076 eV
The same for the competing phases that are in no reaction up to 1200 K:
BiF3 (a lone molecule), 4 atoms: 1 F= -.74486733E+02 E0= -.74486733E+02  d E =-.320974E-34
    E0 / atoms = -74.48673 / 4 = -18.62168 eV

VASP's OSZICAR for state F1-3:
       N       E                     dE             d eps       ncg     rms          rms(c)
DAV:   1    -0.641766246333E+03   -0.64177E+03   -0.69493E+00 12144   0.285E+01    0.368E+01
DAV:   2    -0.641623787916E+03    0.14246E+00   -0.10125E+00 14088   0.108E+01    0.276E+01
DAV:   3    -0.641665092559E+03   -0.41305E-01   -0.35232E-01 14296   0.794E+00    0.983E+00
DAV:   4    -0.641634440695E+03    0.30652E-01   -0.15461E-01 14440   0.538E+00    0.112E+00
DAV:   5    -0.641636085020E+03   -0.16443E-02   -0.22988E-02 14192   0.921E-01    0.466E-01
DAV:   6    -0.641636176520E+03   -0.91500E-04   -0.26962E-03 12776   0.632E-01    0.264E-01
DAV:   7    -0.641636121385E+03    0.55136E-04   -0.29098E-04 12272   0.286E-01    0.172E-01
DAV:   8    -0.641636097207E+03    0.24178E-04   -0.12291E-04  9480   0.104E-01    0.216E-02
DAV:   9    -0.641636098569E+03   -0.13618E-05   -0.91769E-05  8776   0.630E-02
   1 F= -.64163610E+03 E0= -.64163610E+03  d E =-.883143E-42

VASP's OUTCAR for state F1-3, positions and forces, with the atoms in the order F F F F F F F F F F F F F F F F F F F F F F F F F F F F F F F F F F F F F F F F Sb Ta Bi Bi Bi Bi Bi Bi:
 POSITION                                       TOTAL-FORCE (eV/Angst)
 -----------------------------------------------------------------------------------
      6.05442      0.16326      0.51968        -0.001079     -0.002711     -0.001864
      3.32932      0.99331      5.37997        -0.004324     -0.004065     -0.000474
      2.35749      4.77773      4.10196         0.007771     -0.000525     -0.001930
      0.41605     -0.62447      9.00788         0.003721     -0.000187      0.000340
      3.23574      6.26217      7.84393        -0.003510      0.016129     -0.006373
      2.39947      2.12862      3.03690         0.010458      0.001206     -0.003896
      0.95933      5.09426      6.50759        -0.002554      0.004782      0.004446
     -1.11246      7.46244      1.63928         0.005108      0.002614      0.001583
      1.92830      1.43152      7.89276         0.012563     -0.000071     -0.003305
      3.80652      4.19601      1.67265        -0.005860     -0.009275      0.008721
      1.30742      3.17119      0.64062        -0.001939      0.002311     -0.007941
      1.91222      4.08071      8.95987         0.002584      0.003823     -0.002567
     -0.62307      2.93371      8.00048        -0.004840     -0.000544      0.001062
      4.18072     -0.17172      7.73815         0.007826      0.007320     -0.005269
     -0.47337      5.68750      8.98730         0.001270      0.002482     -0.003846
      6.06562      2.64593      1.98724        -0.003162     -0.003554     -0.004637
     -0.15455      3.66666      3.09161        -0.002111     -0.001983     -0.001414
      3.77474      1.68608      0.51934        -0.001140     -0.001039     -0.002422
     -1.56869      6.77970      6.50724         0.005377      0.004285      0.005463
      4.28299      2.35899      9.05570        -0.001079      0.002190      0.005863
      0.86880      2.49529      5.45587         0.001285      0.011318     -0.011912
      5.08284      6.35699      0.58894         0.001231     -0.000734     -0.009221
      6.48143      0.88796      9.05526         0.003275      0.000359      0.006043
      4.72776      3.08570      4.19853        -0.002773     -0.001215      0.005781
     -1.61780      3.97618      5.38276         0.000578      0.000670      0.005655
     -1.15329      4.67502      0.53862         0.000622     -0.000798      0.005176
     -0.20025      1.16688      1.72496        -0.006356     -0.007059      0.008057
      3.33703      3.50911      6.55048        -0.004152     -0.008030      0.006389
      3.70269      6.96464      2.98735        -0.004459      0.012522     -0.005757
     -0.65790      0.47177      6.60269        -0.001611     -0.009727      0.005482
      4.62810      5.69214      5.40452         0.005435      0.005864     -0.011736
      0.89111      0.05361      4.15437        -0.003361      0.002613     -0.003286
      4.63530      0.50628      2.87560         0.004389      0.004979      0.000145
     -2.46445      5.21234      3.09233        -0.001160     -0.003166     -0.000486
      5.62910      1.99373      6.82023        -0.001727     -0.003723     -0.000498
     -0.02207      6.36127      4.14252         0.001172      0.006562     -0.005126
      5.58639     -0.51557      5.38031        -0.003186     -0.005168     -0.001628
     -2.96202      4.49916      8.00084         0.001234     -0.004173      0.000515
      6.98280      1.57641      4.19674         0.001626     -0.002765      0.006915
      1.41172      5.77669      1.63891        -0.002668      0.005662      0.001846
     -2.41572      2.78529      8.48679        -0.001052     -0.000921     -0.000072
     -1.91588      3.53312      3.59209         0.000769      0.000877      0.005332
      0.78901      7.57711      1.14109        -0.002127     -0.006548     -0.004867
      0.33088      6.89012      6.00647        -0.005383     -0.008992     -0.004282
      2.15946      2.25774      9.65382         0.001323     -0.000720      0.003696
      7.20179     -1.11240      9.65190        -0.002509     -0.002368      0.005468
      7.65841     -0.37608      4.79297        -0.001644     -0.004913      0.006203
      2.66501      2.96144      4.79432        -0.003848     -0.003595      0.004626
 -----------------------------------------------------------------------------------
    total drift:                               -0.002587     -0.002164      0.001422
